# A search for the first reaction for S15: CsRbZn3AuH9

Its self-consistent runs, the preliminary ones and those for corrections included. Energies and band edges depend on the cutoff and k-points, and different programs and functionals share no zero
| Program | Functional | Cutoff (eV) | Cell | Å³/atom | k-points | Energy (eV) | Pressure (GPa) | Largest force (eV/Å) |
| --- | --- | --- | --- | --- | --- | --- | --- | --- |
| VASP | r2scan+rvv10 (spin) | 500 | H2 | 11.780 | 30 | −6.81535 |  | 0.0908 |
| VASP | r2scan+rvv10 | 600 | H2 | 12.342 | 18 | −6.82594 | −0.005 | 0.0026 |
| VASP | r2scan+rvv10 | 600 | H2 | 92.853 | 18 | −6.81724 | 0.263 | 0.1970 |
| VASP | r2scan+rvv10 | 600 | H2 | 10.101 | 6 | −6.82785 | 0.044 | 0.0342 |
| VASP | r2scan+rvv10 | 600 | H2 | 13.250 | 22 | −6.82557 | −0.003 | 0.0006 |
| VASP | r2scan+rvv10 | 600 | H2 | 12.751 | 18 | −6.82581 | 0.001 | 0.0002 |
| VASP | r2scan+rvv10 | 600 | H2 | 12.751 | 75 | −6.82582 | −0.203 | 0.0001 |
| VASP | r2scan+rvv10 (spin) | 500 | Zn6Au4 | 15.357 | 12 | −250.88406 |  | 0.2049 |
| VASP | r2scan+rvv10 | 600 | Zn6Au4 | 15.149 | 18 | −250.81950 | 0.126 | 0.0300 |
| VASP | r2scan+rvv10 (spin) | 500 | Zn6Au4 | 15.149 | 42 | −250.74490 |  | 0.0258 |
| VASP | r2scan+rvv10 | 500 | Zn6Au4 | 15.149 | 42 | −250.74490 |  | 0.0261 |
| VASP | r2scan+rvv10 | 600 | Zn6Au4 | 15.149 | 62 | −250.75302 | 0.156 | 0.0251 |
| VASP | r2scan+rvv10 (spin) | 500 | Zn24Au8 | 15.186 | 4 | −605.14151 |  | 0.0477 |
| VASP | r2scan+rvv10 | 600 | Zn24Au8 | 14.943 | 4 | −605.22651 | −0.017 | 0.0002 |
| VASP | r2scan+rvv10 (spin) | 500 | Zn24Au8 | 14.943 | 8 | −604.91737 |  | 0.0356 |
| VASP | r2scan+rvv10 | 500 | Zn24Au8 | 14.943 | 8 | −604.91742 |  | 0.0463 |
| VASP | r2scan+rvv10 | 600 | Zn24Au8 | 14.943 | 10 | −604.88325 | 0.035 | 0.0288 |
| VASP | r2scan+rvv10 (spin) | 500 | Cs8Zn4H16 | 21.334 | 6 | −308.59386 |  | 0.0686 |
| VASP | r2scan+rvv10 | 600 | Cs8Zn4H16 | 20.530 | 5 | −308.68716 | 0.014 | 0.0182 |
| VASP | r2scan+rvv10 | 600 | Cs8Zn4H16 | 20.530 | 16 | −308.68781 | −0.027 | 0.0184 |
| VASP | r2scan+rvv10 (spin) | 500 | Rb8Zn4H16 | 18.449 | 6 | −224.79964 |  | 0.0462 |
| VASP | r2scan+rvv10 | 600 | Rb8Zn4H16 | 17.892 | 5 | −224.88211 | 0.050 | 0.0058 |
| VASP | r2scan+rvv10 | 600 | Rb8Zn4H16 | 17.892 | 16 | −224.88137 | 0.030 | 0.0072 |
| VASP | r2scan+rvv10 (spin) | 500 | Zn1Au1 | 15.577 | 14 | −58.32017 |  | 0.0000 |
| VASP | r2scan+rvv10 | 600 | Zn1Au1 | 15.433 | 35 | −58.35325 | 0.052 | 0.0000 |
| VASP | r2scan+rvv10 (spin) | 500 | Zn1Au1 | 15.433 | 60 | −58.35394 |  | 0.0000 |
| VASP | r2scan+rvv10 | 500 | Zn1Au1 | 15.433 | 60 | −58.35394 |  | 0.0000 |
| VASP | r2scan+rvv10 | 600 | Zn1Au1 | 15.433 | 140 | −58.36257 | −0.174 | 0.0000 |
| VASP | r2scan+rvv10 (spin) | 500 | Zn16Cu10 | 12.811 | 4 | −244.82243 |  | 0.0563 |
| VASP | r2scan+rvv10 | 600 | Zn16Cu10 | 12.659 | 4 | −244.75297 | 0.093 | 0.0014 |
| VASP | r2scan+rvv10 (spin) | 500 | Zn16Cu10 | 12.659 | 10 | −244.57441 |  | 0.0296 |
| VASP | r2scan+rvv10 | 500 | Zn16Cu10 | 12.659 | 10 | −244.57441 |  | 0.0290 |
| VASP | r2scan+rvv10 | 600 | Zn16Cu10 | 12.659 | 16 | −244.63638 | −0.008 | 0.0277 |
| VASP | r2scan+rvv10 (spin) | 500 | Zn2Au1Cu1 | 14.064 | 12 | −77.60775 |  | 0.0000 |
| VASP | r2scan+rvv10 | 600 | Zn2Au1Cu1 | 13.891 | 21 | −77.63343 | 0.175 | 0.0000 |
| VASP | r2scan+rvv10 (spin) | 500 | Zn2Au1Cu1 | 13.891 | 48 | −77.64711 |  | 0.0000 |
| VASP | r2scan+rvv10 | 500 | Zn2Au1Cu1 | 13.891 | 48 | −77.64711 |  | 0.0000 |
| VASP | r2scan+rvv10 | 600 | Zn2Au1Cu1 | 13.891 | 180 | −77.64589 | 0.154 | 0.0000 |
| VASP | r2scan+rvv10 (spin) | 500 | Zn1Cu3 | 11.938 | 10 | −40.52595 |  | 0.0000 |
| VASP | r2scan+rvv10 | 600 | Zn1Cu3 | 11.752 | 19 | −40.42472 | −0.017 | 0.0000 |
| VASP | r2scan+rvv10 (spin) | 500 | Zn1Cu3 | 11.752 | 28 | −40.46678 |  | 0.0000 |
| VASP | r2scan+rvv10 | 500 | Zn1Cu3 | 11.752 | 28 | −40.46678 |  | 0.0000 |
| VASP | r2scan+rvv10 | 600 | Zn1Cu3 | 11.752 | 110 | −40.44396 | −0.056 | 0.0000 |
| VASP | r2scan+rvv10 (spin) | 500 | Zn1Cu1 | 12.419 | 19 | −19.31368 |  | 0.0000 |
| VASP | r2scan+rvv10 | 600 | Zn1Cu1 | 12.251 | 40 | −19.27826 | −0.009 | 0.0000 |
| VASP | r2scan+rvv10 (spin) | 500 | Zn1Cu1 | 12.251 | 70 | −19.26603 |  | 0.0000 |
| VASP | r2scan+rvv10 | 500 | Zn1Cu1 | 12.251 | 70 | −19.26603 |  | 0.0000 |
| VASP | r2scan+rvv10 | 600 | Zn1Cu1 | 12.251 | 168 | −19.26193 | 0.319 | 0.0000 |
| VASP | r2scan+rvv10 (spin) | 500 | H12N4 | 7.914 | 8 | −82.50638 |  | 0.1259 |
| VASP | r2scan+rvv10 | 600 | H12N4 | 7.282 | 6 | −82.60072 | −0.082 | 0.0177 |
| VASP | r2scan+rvv10 | 600 | H12N4 | 7.282 | 22 | −82.60153 | −0.387 | 0.0177 |
| VASP | r2scan+rvv10 (spin) | 500 | Zn8Au4 | 15.379 | 12 | −267.85644 |  | 0.1473 |
| VASP | r2scan+rvv10 | 600 | Zn8Au4 | 15.085 | 16 | −267.98339 | −0.181 | 0.0152 |
| VASP | r2scan+rvv10 (spin) | 500 | Zn8Au4 | 15.085 | 36 | −267.97561 |  | 0.0304 |
| VASP | r2scan+rvv10 | 500 | Zn8Au4 | 15.085 | 36 | −267.97561 |  | 0.0326 |
| VASP | r2scan+rvv10 | 600 | Zn8Au4 | 15.085 | 56 | −267.93053 | −0.253 | 0.0362 |
| VASP | r2scan+rvv10 (spin) | 500 | H12N4 | 7.139 | 16 | −82.50115 |  | 0.1268 |
| VASP | r2scan+rvv10 | 600 | H12N4 | 6.924 | 10 | −82.57303 | −0.030 | 0.0196 |
| VASP | r2scan+rvv10 | 600 | H12N4 | 6.924 | 48 | −82.57322 | −0.315 | 0.0190 |
| VASP | r2scan+rvv10 | 600 | N1H3 | 487.500 | 1 | −20.19735 | −0.005 | 0.0049 |
| VASP | r2scan+rvv10 | 600 | N1H3 | 487.500 | 1 | −20.19734 | −0.005 | 0.0048 |
